# A search for the voltage window for F3-1: Mn3VSb3O13

Its self-consistent runs, the preliminary ones and those for corrections included. Energies and band edges depend on the cutoff and k-points, and different programs and functionals share no zero
| Program | Functional | Cutoff (eV) | Cell | Å³/atom | k-points | Energy (eV) | Pressure (GPa) | Largest force (eV/Å) |
| --- | --- | --- | --- | --- | --- | --- | --- | --- |
| VASP | r2scan+rvv10 (spin) | 500 | Sb8O12 | 16.799 | 8 | −300.57748 |  | 0.0782 |
| VASP | r2scan+rvv10 | 600 | Sb8O12 | 16.336 | 6 | −300.61835 | 0.066 | 0.0153 |
| VASP | r2scan+rvv10 | 600 | Sb8O12 | 16.336 | 18 | −300.62714 | 0.069 | 0.0147 |
| VASP | r2scan+rvv10 (spin) | 500 | Mn1Sb1O4 | 11.385 | 20 | −75.43772 |  | 0.0082 |
| VASP | r2scan+rvv10 (spin) | 600 | Mn1Sb1O4 | 11.268 | 20 | −75.45444 | 0.085 | 0.0106 |
| VASP | r2scan+rvv10 (spin) | 600 | Mn1Sb1O4 | 11.268 | 76 | −75.45512 | 0.079 | 0.0096 |
| VASP | r2scan+rvv10 (spin) | 500 | Mn2Sb2O8 | 11.268 | 20 | −150.98537 |  | 0.0903 |
| VASP | r2scan+rvv10 (spin) | 500 | Mn1Sb1O4 | 11.268 | 33 | −75.44542 |  | 0.0258 |
| VASP | r2scan+rvv10 (spin) | 500 | Mn2Sb2O8 | 11.268 | 18 | −151.00180 |  | 0.0720 |
| VASP | r2scan+rvv10 (spin) | 500 | Mn2Sb2O8 | 11.268 | 24 | −151.01637 |  | 0.0949 |
| VASP | r2scan+rvv10 (spin) | 500 | Mn2Sb2O8 | 11.268 | 23 | −150.90159 |  | 0.0298 |
| VASP | r2scan+rvv10 (spin) | 600 | Mn2Sb2O8 | 11.268 | 48 | −151.03919 | −0.415 | 0.1113 |
| VASP | r2scan+rvv10 (spin) | 500 | Mn2V2O7 | 12.432 | 14 | −131.02337 |  | 0.3138 |
| VASP | r2scan+rvv10 (spin) | 600 | Mn2V2O7 | 12.250 | 14 | −131.12688 | 0.186 | 0.0120 |
| VASP | r2scan+rvv10 (spin) | 600 | Mn2V2O7 | 12.250 | 60 | −131.12570 | 0.052 | 0.0187 |
| VASP | r2scan+rvv10 (spin) | 500 | Mn2V2O7 | 12.250 | 24 | −131.06689 |  | 0.0190 |
| VASP | r2scan+rvv10 (spin) | 500 | Mn2V2O7 | 12.250 | 24 | −131.06689 |  | 0.0192 |
| VASP | r2scan+rvv10 (spin) | 500 | Mn2V2O7 | 12.250 | 24 | −131.00932 |  | 0.2142 |
| VASP | r2scan+rvv10 (spin) | 500 | Mn4V4O14 | 12.250 | 14 | −262.10076 |  | 0.1362 |
| VASP | r2scan+rvv10 (spin) | 500 | Mn2V2O7 | 12.250 | 28 | −131.06632 |  | 0.0201 |
| VASP | r2scan+rvv10 (spin) | 500 | Mn4V4O14 | 12.250 | 15 | −262.13388 |  | 0.0775 |
| VASP | r2scan+rvv10 (spin) | 500 | Mn4V4O14 | 12.250 | 28 | −262.04773 |  | 0.2030 |
| VASP | r2scan+rvv10 (spin) | 500 | Mn2V2O7 | 12.250 | 34 | −131.06693 |  | 0.0201 |
| VASP | r2scan+rvv10 (spin) | 600 | Mn2V2O7 | 12.250 | 46 | −131.12564 | 0.057 | 0.0187 |
| VASP | r2scan+rvv10 (spin) | 500 | Mn16O24 | 10.415 | 4 | −453.12808 |  | 4.1524 |
| VASP | r2scan+rvv10 (spin) | 600 | Mn16O24 | 10.373 | 4 | −480.54114 | −0.032 | 0.0268 |
| VASP | r2scan+rvv10 (spin) | 500 | Mn16O24 | 10.373 | 7 | −478.94513 |  | 0.3859 |
| VASP | r2scan+rvv10 (spin) | 500 | Mn16O24 | 10.373 | 7 | −480.37060 |  | 0.0351 |
| VASP | r2scan+rvv10 (spin) | 500 | Mn16O24 | 10.373 | 14 | −479.34909 |  | 0.3764 |
| VASP | r2scan+rvv10 (spin) | 600 | Mn16O24 | 10.337 | 10 | −479.95910 | 0.029 | 0.0285 |
| VASP | r2scan+rvv10 (spin) | 600 | Mn16O24 | 10.373 | 11 | −480.52869 | −0.046 | 0.0258 |
| VASP | r2scan+rvv10 (spin) | 600 | Mn16O24 | 10.337 | 21 | −479.95961 | 0.055 | 0.0287 |
| VASP | r2scan+rvv10 (spin) | 500 | Sb4O8 | 12.907 | 13 | −166.10136 |  | 0.0462 |
| VASP | r2scan+rvv10 | 600 | Sb4O8 | 12.715 | 12 | −166.12668 | −0.070 | 0.0112 |
| VASP | r2scan+rvv10 | 600 | Sb4O8 | 12.715 | 42 | −166.12363 | −0.074 | 0.0109 |
| VASP | r2scan+rvv10 (spin) | 500 | Mn2Sb2O8 | 10.915 | 9 | −150.97818 |  | 0.1347 |
| VASP | r2scan+rvv10 (spin) | 600 | Mn2Sb2O8 | 10.947 | 13 | −150.99201 | −0.103 | 0.0242 |
| VASP | r2scan+rvv10 (spin) | 500 | Mn2Sb2O8 | 10.947 | 18 | −150.56889 |  | 1.1502 |
| VASP | r2scan+rvv10 (spin) | 500 | Mn2Sb2O8 | 10.947 | 18 | −150.99429 |  | 0.0436 |
| VASP | r2scan+rvv10 (spin) | 500 | Mn4Sb4O16 | 10.947 | 18 | −301.52379 |  | 0.6060 |
| VASP | r2scan+rvv10 (spin) | 500 | Mn2Sb2O8 | 10.947 | 17 | −150.99310 |  | 0.0351 |
| VASP | r2scan+rvv10 (spin) | 600 | Mn2Sb2O8 | 10.815 | 13 | −150.86780 | 0.138 | 0.0282 |
| VASP | r2scan+rvv10 (spin) | 600 | Mn2Sb2O8 | 10.815 | 27 | −150.86870 | 0.131 | 0.0281 |
| VASP | r2scan+rvv10 (spin) | 600 | Mn2Sb2O8 | 10.947 | 40 | −151.00157 | −0.144 | 0.0221 |
| VASP | r2scan+rvv10 (spin) | 500 | V2Sb2O8 | 11.020 | 9 | −154.03402 |  | 0.2259 |
| VASP | r2scan+rvv10 (spin) | 600 | V2Sb2O8 | 10.955 | 13 | −154.05924 | 0.035 | 0.0255 |
| VASP | r2scan+rvv10 | 500 | V2Sb2O8 | 10.955 | 18 | −151.66959 |  | 0.8579 |
| VASP | r2scan+rvv10 (spin) | 500 | V2Sb2O8 | 10.955 | 18 | −154.03901 |  | 0.0237 |
| VASP | r2scan+rvv10 (spin) | 500 | V2Sb2O8 | 10.955 | 18 | −153.95929 |  | 0.1865 |
| VASP | r2scan+rvv10 (spin) | 500 | V4Sb4O16 | 10.955 | 18 | −307.96822 |  | 0.2200 |
| VASP | r2scan+rvv10 (spin) | 500 | V2Sb2O8 | 10.955 | 17 | −154.04298 |  | 0.0250 |
| VASP | r2scan+rvv10 (spin) | 600 | V2Sb2O8 | 10.955 | 40 | −154.05947 | −0.041 | 0.0223 |
| VASP | r2scan+rvv10 (spin) | 500 | Sb8O12 | 18.829 | 3 | −300.31482 |  | 0.0093 |
| VASP | r2scan+rvv10 | 600 | Sb8O12 | 17.179 | 3 | −300.48151 | −0.012 | 0.0021 |
| VASP | r2scan+rvv10 | 600 | Sb8O12 | 17.179 | 8 | −300.53162 | −0.084 | 0.0151 |
| VASP | r2scan+rvv10 (spin) | 500 | Mn6O8 | 11.164 | 8 | −171.78652 |  | 0.0314 |
| VASP | r2scan+rvv10 (spin) | 600 | Mn6O8 | 11.203 | 8 | −171.84265 | −0.045 | 0.0087 |
| VASP | r2scan+rvv10 (spin) | 600 | Mn6O8 | 11.203 | 21 | −171.84259 | −0.047 | 0.0091 |
| VASP | r2scan+rvv10 (spin) | 500 | Mn6O8 | 11.203 | 12 | −172.09350 |  | 0.2446 |
| VASP | r2scan+rvv10 (spin) | 500 | Mn6O8 | 11.203 | 12 | −171.79116 |  | 0.0199 |
| VASP | r2scan+rvv10 (spin) | 500 | Mn6O8 | 11.203 | 12 | −172.18138 |  | 0.1292 |
| VASP | r2scan+rvv10 (spin) | 500 | Mn6O8 | 11.203 | 18 | −172.27671 |  | 0.2018 |
| VASP | r2scan+rvv10 (spin) | 600 | Mn6O8 | 11.007 | 8 | −172.36960 | 0.029 | 0.0121 |
| VASP | r2scan+rvv10 (spin) | 500 | Li6V2O8 | 10.429 | 12 | −143.33519 |  | 0.3984 |
| VASP | r2scan+rvv10 | 600 | Li6V2O8 | 10.380 | 10 | −143.42132 | −0.054 | 0.0222 |
| VASP | r2scan+rvv10 | 600 | Li6V2O8 | 10.380 | 30 | −143.42128 | −0.153 | 0.0223 |
